# A shear to the peak of the stress for S34: FrMnCl3

Its self-consistent runs, the preliminary ones and those for corrections included. Energies and band edges depend on the cutoff and k-points, and different programs and functionals share no zero. A gap that is reported also takes in k-points off these meshes
| Program | Functional | Cutoff (eV) | Cell | Å³/atom | k-points | Energy (eV) | Band edges on its mesh (eV) | Pressure (GPa) | Largest force (eV/Å) |
| --- | --- | --- | --- | --- | --- | --- | --- | --- | --- |
| Our DFT code | r2scan+rvv10 (spin) | 500 | Fr4Mn4Cl12 | 27.673 | 14 | −87529.05372 | 4.9470 8.6618 | −0.281 | 0.0622 |
| Our DFT code | r2scan+rvv10 (spin) | 500 | Fr4Mn4Cl12 | 27.421 | 14 | −87529.06036 | 5.0638 8.7646 | −0.001 | 0.0001 |
| Our DFT code | r2scan+rvv10 (spin) | 500 | Fr4Mn4Cl12 | 27.421 | 24 | −87529.06041 | 5.0638 8.7633 | −0.001 | 0.0000 |
| Our DFT code | r2scan+rvv10 (spin) | 500 | Fr4Mn4Cl12 | 27.421 | 12 | −87529.05623 | 5.0653 8.7630 | 0.003 | 0.0008 |
| Our DFT code | r2scan+rvv10 (spin) | 500 | Fr4Mn4Cl12 | 27.695 | 12 | −87529.04591 | 4.9334 8.6565 | −0.306 | 0.0001 |
| Our DFT code | r2scan+rvv10 (spin) | 500 | Fr4Mn4Cl12 | 27.695 | 12 | −87529.04797 | 4.9489 8.6534 | −0.266 | 0.0007 |
| Our DFT code | r2scan+rvv10 (spin) | 500 | Fr4Mn4Cl12 | 27.695 | 12 | −87529.04806 | 4.9496 8.6535 | −0.265 | 0.0011 |
| Our DFT code | r2scan+rvv10 (spin) | 500 | Fr4Mn4Cl12 | 27.421 | 16 | −87529.05358 | 5.0663 8.7629 | 0.006 | 0.0014 |
| Our DFT code | r2scan+rvv10 (spin) | 500 | Fr4Mn4Cl12 | 27.421 | 16 | −87529.05346 | 5.0752 8.7629 | 0.005 | 0.0012 |
| Our DFT code | r2scan+rvv10 (spin) | 500 | Fr4Mn4Cl12 | 27.421 | 12 | −87528.99414 | 5.0842 8.7579 | 0.054 | 0.0012 |
| Our DFT code | r2scan+rvv10 (spin) | 500 | Fr4Mn4Cl12 | 27.471 | 16 | −87528.99457 | 5.0615 8.7382 | −0.002 | 0.0002 |
| Our DFT code | r2scan+rvv10 (spin) | 500 | Fr4Mn4Cl12 | 27.538 | 16 | −87528.79746 | 5.0790 8.6940 | 0.087 | 0.0009 |
| Our DFT code | r2scan+rvv10 (spin) | 500 | Fr4Mn4Cl12 | 27.616 | 16 | −87528.79911 | 5.0429 8.6631 | −0.001 | 0.0005 |
| Our DFT code | r2scan+rvv10 (spin) | 500 | Fr4Mn4Cl12 | 27.761 | 16 | −87528.47640 | 5.0386 8.5719 | 0.102 | 0.0011 |
| Our DFT code | r2scan+rvv10 (spin) | 500 | Fr4Mn4Cl12 | 27.855 | 16 | −87528.47933 | 4.9973 8.5343 | 0.000 | 0.0009 |
| Our DFT code | r2scan+rvv10 (spin) | 500 | Fr4Mn4Cl12 | 28.093 | 12 | −87528.04132 | 4.9649 8.3879 | 0.090 | 0.0010 |
| Our DFT code | r2scan+rvv10 (spin) | 500 | Fr4Mn4Cl12 | 28.179 | 16 | −87528.04402 | 4.9279 8.3557 | 0.005 | 0.0010 |
| Our DFT code | r2scan+rvv10 (spin) | 500 | Fr4Mn4Cl12 | 28.505 | 16 | −87527.50524 | 4.8798 8.1507 | 0.077 | 0.0015 |
| Our DFT code | r2scan+rvv10 (spin) | 500 | Fr4Mn4Cl12 | 28.589 | 16 | −87527.50602 | 4.8466 8.1198 | 0.007 | 0.0016 |
| Our DFT code | r2scan+rvv10 (spin) | 500 | Fr4Mn4Cl12 | 29.001 | 16 | −87526.89246 | 4.8428 7.7876 | −0.006 | 0.0049 |
| Our DFT code | r2scan+rvv10 (spin) | 500 | Fr4Mn4Cl12 | 29.011 | 16 | −87526.88723 | 4.8349 7.7869 | −0.010 | 0.0106 |
| Our DFT code | r2scan+rvv10 (spin) | 500 | Fr4Mn4Cl12 | 29.436 | 16 | −87527.26642 | 5.0021 7.5716 | −0.095 | 0.0057 |
| Our DFT code | r2scan+rvv10 (spin) | 500 | Fr4Mn4Cl12 | 29.251 | 16 | −87527.31133 | 5.0703 7.6492 | −0.056 | 0.0085 |
| Our DFT code | r2scan+rvv10 (spin) | 500 | Fr4Mn4Cl12 | 29.102 | 16 | −87527.32603 | 5.1216 7.7165 | 0.004 | 0.0108 |
| Our DFT code | r2scan+rvv10 (spin) | 500 | Fr4Mn4Cl12 | 28.800 | 16 | −87527.20321 | 4.8203 7.9825 | 0.027 | 0.0040 |
| Our DFT code | r2scan+rvv10 (spin) | 500 | Fr4Mn4Cl12 | 28.833 | 16 | −87527.20280 | 4.8087 7.9711 | 0.000 | 0.0053 |
| Our DFT code | r2scan+rvv10 (spin) | 500 | Fr4Mn4Cl12 | 29.223 | 16 | −87527.41050 | 5.0870 7.6477 | −0.138 | 0.0035 |
| Our DFT code | r2scan+rvv10 (spin) | 500 | Fr4Mn4Cl12 | 28.985 | 16 | −87527.45767 | 5.1732 7.7416 | −0.065 | 0.0087 |
| Our DFT code | r2scan+rvv10 (spin) | 500 | Fr4Mn4Cl12 | 28.832 | 16 | −87527.46854 | 5.2223 7.8028 | 0.000 | 0.0117 |
| Our DFT code | r2scan+rvv10 (spin) | 500 | Fr4Mn4Cl12 | 28.840 | 16 | −87527.46733 | 5.2176 7.8012 | −0.005 | 0.0075 |
| Our DFT code | r2scan+rvv10 (spin) | 500 | Fr4Mn4Cl12 | 29.101 | 16 | −87527.48294 | 5.1313 7.6923 | −0.156 | 0.0090 |
| Our DFT code | r2scan+rvv10 (spin) | 500 | Fr4Mn4Cl12 | 28.843 | 16 | −87527.52791 | 5.2280 7.7925 | −0.054 | 0.0113 |
| Our DFT code | r2scan+rvv10 (spin) | 500 | Fr4Mn4Cl12 | 28.725 | 16 | −87527.53638 | 5.2595 7.8419 | −0.011 | 0.0114 |
| Our DFT code | r2scan+rvv10 (spin) | 500 | Fr4Mn4Cl12 | 28.706 | 16 | −87527.53606 | 5.2656 7.8498 | 0.011 | 0.0124 |
| Our DFT code | r2scan+rvv10 (spin) | 500 | Fr4Mn4Cl12 | 28.717 | 16 | −87527.53564 | 5.2599 7.8466 | −0.006 | 0.0085 |
